# Optical properties: Si3Ge3C10Se2S2N20F20, polymorph S4

The nominal charges in Si3Ge3C10Se2S2N20F20 are Si +4, Ge +4, C +4, Se +4, S +4, N -3 and F -1.

The k-points below miss the least direct gap of S4. Their lowest direct transition in r²SCAN+rVV10 lies at 0.888 eV, whereas the bands calculated after its relaxation gave a direct gap of 0.786 eV. The least direct gap after the shift is too wide by as much, which its ± leaves out.

Optical properties of Si3Ge3C10Se2S2N20F20 in polymorph S4
Structure: S4 (P1), 60 atoms
Method: independent electrons in r²SCAN+rVV10, shifted by 0.56 eV to HSE06's gap
Left out: excitons, local fields (not in the ±; a field response has them), transitions that need a phonon, spin–orbit coupling in the spectrum, bands over 25 eV up
Not converged: absorption just above the edge, and so its onset and a film's efficiency
Not converged with the k-mesh: the permittivity and index
Not converged with the k-mesh: the birefringence


VASP, diagonal of the static dielectric tensor before the shift (principal values and birefringence use the whole tensor)
     E(ev)        X           Y           Z
    0.000000    3.116122    2.743314    2.591192

VASP, HSE06's levels at the band edges (eV; by the count of electrons each point's lower half is filled, as VASP's occupations are smeared and points of no weight don't set its Fermi level)
 k-point     6 :       0.5000    0.3333    0.0000
  band No.  band energies     occupation
    178      -1.1724      2.00000
    179       0.3631      0.00000
    180       1.8189      0.00000
    181       2.0939      0.00000
 k-point     1 :       0.0000    0.0000    0.0000
  band No.  band energies     occupation
    178      -1.2187      2.00000
    179      -0.9905      2.00000
    180       1.7172      0.00000
    181       3.2971      0.00000

Direct transitions in r²SCAN+rVV10, with oscillator strengths f along x, y, z
lowest: 0.888 eV at (0.5, 0.333, 0), (C p 81%) → (C p 59%, Se p 12%, F p 11% and S p 11%), f = 0.0002, 0.0000, 0.0001
lowest with f ≥ 0.05: 1.300 eV at (0.5, 0.333, 0), (C p 81%) → (C p 76% and S p 12%), f = 8.0813, 0.0013, 0.0260

First and highest prominent peaks of the mean ε₂ below 11 eV
2.64 eV: 2.69, Se p → C p 31% and C p → C p 15%
6.10 eV: 2.09, C p → N p 10%
10.76 eV: 3.59, N p → N p 26% and F p → N p 24%

Highest prominent peak of the loss function below 25 eV
14.0 eV: 0.75
at the end of that range it is higher, 1.03, so that peak isn't the main loss
the last 2 eV aren't reliable (no local fields, and the bands are running out)

Colour of daylight after 10 µm (CIELAB)
after the shift: L* 90, a* 7, b* 140
with no shift: L* 24, a* 95, b* -112

Values (± is the change between k-meshes, and at least the last digit)
Gap in r²SCAN+rVV10 (eV): 0.79
Gap in HSE06 (eV): 1.35 ± 0.07
Least direct gap after the shift (eV): 1.45 ± 0.07
Gap in HSE06 with r²SCAN's spin–orbit change (eV): 1.35 ± 0.07
Mean electronic permittivity after the shift: 2.66 ± 0.86
Most that the missing bands could add to it, by the sum rule: 0.37
Mean permittivity with no shift: 2.82
Mean index at 1064 nm: 1.654 ± 0.330
Birefringence at 1064 nm without local fields: 0.226 ± 0.934
Energy at which absorption first reaches 1 per µm (eV): 2.42 ± 0.76
Absorption 0.5 eV above the least direct gap (1/µm): 0.0 ± 58.0
Exciton's radius in the hydrogen model (Å): 4.1 (under the model's least radius, 8; binding: no value)
Ideal solar efficiency of a 500 nm film (%): 5.6 ± 11.0
Solar limit of a perfect absorber with the same gap (%): 33.7 ± 0.5

Wall time and hardware
Rough PBE steps, only to start the orbitals (for the spectrum), in VASP at 600 eV, 60 atoms of S4 (P1), 4 k-points, 236 bands: 149 s on 16 CPU cores (AMD EPYC)
r²SCAN+rVV10, self-consistent (for the spectrum), in VASP at 600 eV, 60 atoms of S4 (P1), 4 k-points, 236 bands: 235 s on 16 CPU cores (AMD EPYC)
r²SCAN+rVV10, dielectric function at the held density (for the spectrum), in VASP at 600 eV, 60 atoms of S4 (P1), 3 k-points, 480 bands: 162 s on 16 CPU cores (AMD EPYC)
r²SCAN+rVV10, dielectric function at the held density (for the spectrum), in VASP at 600 eV, 60 atoms of S4 (P1), 12 k-points, 480 bands: 659 s on 16 CPU cores (AMD EPYC)
r²SCAN+rVV10, dipoles at single k-points at the held density (for the spectrum), in VASP at 600 eV, 60 atoms of S4 (P1), 3 k-points, 256 bands: 324 s on 16 CPU cores (AMD EPYC)
Rough PBE steps, only to start the orbitals (for HSE06's gap), in VASP at 500 eV, 60 atoms of S4 (P1), 5 k-points, 233 bands: 251 s on 16 CPU cores (Intel(R) Xeon(R) Processor)
r²SCAN, self-consistent (for HSE06's gap), in VASP at 500 eV, 60 atoms of S4 (P1), 5 k-points, 233 bands: 289 s on 16 CPU cores (Intel(R) Xeon(R) Processor)
r²SCAN, continued with the band edges' points (for HSE06's gap), in VASP at 500 eV, 60 atoms of S4 (P1), 6 k-points, 234 bands: 354 s on 16 CPU cores (Intel(R) Xeon(R) Processor)
HSE06, self-consistent from converged r²SCAN orbitals (for HSE06's gap), in VASP at 500 eV, 60 atoms of S4 (P1), 6 k-points, 192 bands: 3503 s on 16 CPU cores (Intel(R) Xeon(R) Processor)
Rough PBE steps, only to start the orbitals (for the error bar of HSE06's gap), in VASP at 500 eV, 60 atoms of S4 (P1), 4 k-points, 233 bands: 157 s on 16 CPU cores (AMD EPYC)
r²SCAN, self-consistent (for the error bar of HSE06's gap), in VASP at 500 eV, 60 atoms of S4 (P1), 4 k-points, 233 bands: 211 s on 16 CPU cores (AMD EPYC)
r²SCAN, continued with the band edges' points (for the error bar of HSE06's gap), in VASP at 500 eV, 60 atoms of S4 (P1), 5 k-points, 236 bands: 333 s on 16 CPU cores (AMD EPYC)
HSE06, self-consistent from converged r²SCAN orbitals (for the error bar of HSE06's gap), in VASP at 500 eV, 60 atoms of S4 (P1), 5 k-points, 192 bands: 2217 s on 16 CPU cores (AMD EPYC)
Rough PBE steps, only to start the orbitals (for the spin–orbit change), in VASP at 500 eV, 60 atoms of S4 (P1), 4 k-points, 233 bands: 110 s on 16 CPU cores (AMD EPYC)
r²SCAN, self-consistent (for the spin–orbit change), in VASP at 500 eV, 60 atoms of S4 (P1), 4 k-points, 233 bands: 136 s on 16 CPU cores (AMD EPYC)
r²SCAN, continued with the band edges' points (for the spin–orbit change), in VASP at 500 eV, 60 atoms of S4 (P1), 5 k-points, 236 bands: 182 s on 16 CPU cores (AMD EPYC)
Rough PBE steps, only to start the orbitals of spinors (for the spin–orbit change), in VASP at 500 eV, 60 atoms of S4 (P1), 4 k-points, 468 bands: 522 s on 16 CPU cores (AMD EPYC)
r²SCAN with spin–orbit coupling, self-consistent (for the spin–orbit change), in VASP at 500 eV, 60 atoms of S4 (P1), 4 k-points, 468 bands: 1175 s on 16 CPU cores (AMD EPYC)
r²SCAN with spin–orbit coupling, continued with the band edges' points (for the spin–orbit change), in VASP at 500 eV, 60 atoms of S4 (P1), 5 k-points, 468 bands: 856 s on 16 CPU cores (AMD EPYC)

Further known sources of error: the limited number of empty bands.
